# Phonons of Cu in DFT: Cs8Na8LiGaCuAgCl20

Calculated with VASP (r²SCAN+rVV10) and phonopy.

## The displacements

| Run | Atom | Displacement (Å) | Energy above the undisplaced cell (meV) | Restoring force over displacement (eV/Å²) | Electronic steps |
| --- | --- | --- | --- | --- | --- |
| 1 | Cu 1 | 0.0000 0.0141 0.0141 | 1.58 | 7.936 | 13 |
| 2 | Cu 1 | 0.0000 −0.0141 −0.0141 | 1.58 | 7.935 | 13 |

## The run that the report quotes

```
DAV:   7    -0.284762368332E+03   -0.50595E-04   -0.25356E-04 12124   0.151E-01    0.307E-01
DAV:   8    -0.284762402413E+03   -0.34081E-04   -0.25995E-04 11364   0.131E-01    0.179E-01
DAV:   9    -0.284762399841E+03    0.25720E-05   -0.14604E-04 11484   0.113E-01    0.107E-01
DAV:  10    -0.284762398201E+03    0.16405E-05   -0.59515E-05 11156   0.650E-02    0.612E-02
DAV:  11    -0.284762396003E+03    0.21975E-05   -0.24718E-05 13492   0.451E-02    0.223E-02
DAV:  12    -0.284762396094E+03   -0.90775E-07   -0.81115E-06 10308   0.241E-02    0.936E-03
DAV:  13    -0.284762395694E+03    0.39986E-06   -0.11533E-06  5356   0.103E-02
   1 F= -.28476240E+03 E0= -.28474187E+03  d E =-.410434E-01
```

```
  FREE ENERGIE OF THE ION-ELECTRON SYSTEM (eV)
  ---------------------------------------------------
  free  energy   TOTEN  =      -284.76239569 eV

  energy  without entropy=     -284.72135234  energy(sigma->0) =     -284.74187401
 POSITION                                       TOTAL-FORCE (eV/Angst)
 -----------------------------------------------------------------------------------
      0.00000      0.01414      0.01414         0.000000     -0.112228     -0.112228
      0.00000      1.78035      1.78035         0.000000      0.031153      0.031153
      0.00000      3.56071      3.56071         0.000000      0.027953      0.027953
      1.78035      0.00000      1.78035         0.016098     -0.001372      0.014127
      1.78035      1.78035      3.56071         0.000089      0.001539      0.001386
      1.78035      3.56071      5.34106        -0.015254      0.013506     -0.001137
      3.56071      0.00000      3.56071         0.015254     -0.001137      0.013506
      3.56071      1.78035      5.34106        -0.016098      0.014127     -0.001372
      3.56071      3.56071      7.12141        -0.000089      0.001386      0.001539
      1.78035      1.78035      0.00000         0.016098      0.014127     -0.001372
      1.78035      3.56071      1.78035         0.000089      0.001386      0.001539
      1.78035      5.34106      3.56071        -0.015254     -0.001137      0.013506
      3.56071      1.78035      1.78035         0.000863      0.000622      0.000622
      3.56071      3.56071      3.56071        -0.000990      0.000443      0.000443
      3.56071      5.34106      5.34106        -0.000137     -0.000726     -0.000726
      5.34106      1.78035      3.56071         0.000000     -0.001916     -0.001784
      5.34106      3.56071      5.34106         0.000000      0.000622     -0.000747
      5.34106      5.34106      7.12141         0.000000     -0.000713      0.000886
      3.56071      3.56071      0.00000         0.015254      0.013506     -0.001137
      3.56071      5.34106      1.78035        -0.016098     -0.001372      0.014127
      3.56071      7.12141      3.56071        -0.000089      0.001539      0.001386
      5.34106      3.56071      1.78035         0.000000     -0.001784     -0.001916
      5.34106      5.34106      3.56071         0.000000     -0.000747      0.000622
      5.34106      7.12141      5.34106        -0.000000      0.000886     -0.000713
      7.12141      3.56071      3.56071         0.000990      0.000443      0.000443
      7.12141      5.34106      5.34106         0.000137     -0.000726     -0.000726
      7.12141      7.12141      7.12141        -0.000863      0.000622      0.000622
 -----------------------------------------------------------------------------------
    total drift:                                0.000002     -0.000873     -0.000873
```

## Frequencies at the wave vectors that the supercell holds, in THz

(0.000, 0.000, 0.333): 3.16 3.16 7.04

(0.000, −0.333, 0.333): 4.60 6.66 6.73

(0.000, −0.333, −0.333): 4.79 4.79 6.98
